# Inelastic neutron scattering: Fe5Pd4O2F14, polymorph S7

The nominal charges in Fe5Pd4O2F14 are Fe +2, Pd +2, O -2 and F -1.

Inelastic neutron scattering of polymorph S7: peaks of a powder's coherent one-phonon spectrum at 20 K, from the learned potential's phonons, averaged over Q from 2 to 10 1/Å
A peak is a bin, 1.08 meV wide, that stands over three combined standard errors above the dip between it and any higher one. The search starts after the first bin that lies wholly above 0.1 THz, and at most the ten highest are listed.
| Energy (meV) | THz | S (fm² per meV and atom) | Standard error of S over ten batches of directions |
| --- | --- | --- | --- |
| 8.1 | 1.96 | 0.1585 | ±0.0054 |
| 24.3 | 5.88 | 0.1027 | ±0.0016 |
| 35.1 | 8.49 | 0.0522 | ±0.0009 |
| 39.4 | 9.54 | 0.0290 | ±0.0004 |
| 42.7 | 10.32 | 0.0274 | ±0.0004 |
| 55.7 | 13.46 | 0.0286 | ±0.0009 |
| 57.8 | 13.98 | 0.0319 | ±0.0010 |
| 65.4 | 15.81 | 0.0396 | ±0.0007 |
| 77.3 | 18.69 | 0.0137 | ±0.0004 |
| 79.4 | 19.21 | 0.0219 | ±0.0005 |

Limits and warnings
The bars cover the sampling alone. Incoherent scattering, absorption, scattering by several phonons and the modes' widths are left out, as is which Q and E an instrument can reach.
No separate long-range electric term is added to the phonons, so the splitting of longitudinal from transverse optical modes is missing at Γ and rough near it.
The potential has no spins, and magnetic scattering is left out.

Wall time and hardware
The phonons, the pair distributions and the neutron spectra together, in the learned potential, for S7 (50 atoms in the cell): 96 s on one H100 and 20 CPU cores, both shared with up to five other calculations.


Relaxed in the learned potential, S7 has the same structure as S8, with no atom over 0.01 Å from its counterpart. So these values
  are that one structure's, and can't tell those polymorphs apart.